# Excerpts of the magnetic runs: Mn2Si3S9O (part 2 of 2)

These runs are our DFT code's, and start from VASP's structure. Unless another functional is named they are based on r²SCAN, with a Hubbard U where the polymorph has one.

The nominal charges in Mn2Si3S9O are Mn +4, Si +4, S -2 and O -2.

U by element, polymorph F3-2. The U used comes from the state before the last search, as the mean over that element's sites, and the last column is how far it moves when recalculated in that search's lowest state
element  U used (eV)  from             change (eV)
Mn       3.39         linear response  0.06

Occupation-matrix control in r²SCAN+U, polymorph F3-2, Mn with 3 electrons: 12 of 12 starts converged, and the lowest 10 end within 1 meV an ion of each other
above lowest (eV an ion)  gap (eV)  moments (μB)
0.0000                    2.56      Mn |m| 4.34 to 4.42

Our DFT code, U-ramping in r²SCAN+U, polymorph F3-2 (some columns)
ramp step   1: up U = 0.0000 eV  F+E_penalty+E_count = -73827.62526359 eV  (n_scf = 25, accepted)
ramp step   2: up U = 0.2500 eV  F+E_penalty+E_count = -73827.24604549 eV  (n_scf = 12, accepted)
ramp step   3: up U = 0.5000 eV  F+E_penalty+E_count = -73826.87630072 eV  (n_scf = 12, accepted)
ramp step   4: up U = 1.0000 eV  F+E_penalty+E_count = -73826.16417804 eV  (n_scf = 12, accepted)
ramp step   5: up U = 1.5000 eV  F+E_penalty+E_count = -73825.48688229 eV  (n_scf = 12, accepted)
ramp step   6: up U = 2.2500 eV  F+E_penalty+E_count = -73824.53215413 eV  (n_scf = 13, accepted)
ramp step   7: up U = 3.0000 eV  F+E_penalty+E_count = -73823.64568362 eV  (n_scf = 13, accepted)
ramp step   8: up U = 3.3900 eV  F+E_penalty+E_count = -73823.20987451 eV  (n_scf = 12, accepted)

The routes to the ground state at that U, polymorph F3-2. Each is named for its start, which the run is free to leave. The fillings tried have the nominal charge's count of electrons, or one within an electron of it. Where none of them beat the state that the search began with, an element's lowest filling is that state's
route                          E (eV)        gap (eV)  moments (μB)
lowest of all                  -73823.47469  2.768     Mn -4.39,+4.32,-4.36,+4.33,-4.39,+4.31,-4.38,+4.33
each element's lowest filling  -73823.20987  2.563     Mn +4.42,+4.35,+4.39,+4.35,+4.42,+4.34,+4.39,+4.36
Our code's search              -73823.47469  2.768     Mn -4.39,+4.32,-4.36,+4.33,-4.39,+4.31,-4.38,+4.33
U-ramping                      -73823.20987  2.563     Mn +4.42,+4.35,+4.39,+4.35,+4.42,+4.34,+4.39,+4.36

Unlike fillings after relaxation of the cell and atoms in r²SCAN+U+D4, polymorph F3-2. The spin orders are calculated on filling 1
state      atoms  volume (Å³ an atom)  space group  E (eV)        gap (eV)  moments (μB)
filling 1  60     23.648               P1           -73829.58843  2.633     Mn +4.45,+4.40,+4.43,+4.40,+4.46,+4.39,+4.44,+4.40
filling 2  60     22.952               P1           -73820.19266  1.866     Mn +2.77,+4.38,+2.72,+2.74,+4.45,+4.37,+2.74,+2.73

The same in HSE06+D4, polymorph F3-2
state      E (eV)        gap (eV)  moments (μB)
filling 1  -73638.1753   3.199     Mn +4.41,+4.35,+4.39,+4.36,+4.41,+4.35,+4.39,+4.36
filling 2  -73630.04406  2.098     Mn +2.75,+4.34,+2.71,+2.72,+4.40,+4.33,+2.72,+2.72

The primitive cell to which the supercells and wavevectors below refer, and its spins, polymorph F3-2
a =   9.8532  -0.0351   0.0029  (Å; length 9.853)
b =   1.5023  11.5455  -0.0261  (Å; length 11.643)
c =   4.1701   2.4398  12.4622  (Å; length 13.366)
element  fractional position   moment (μB)
Mn       0.1654 0.3812 0.5249  +4.45
Mn       0.0732 0.2145 0.7718  +4.40
Mn       0.6617 0.9038 0.5067  +4.43
Mn       0.5962 0.2545 0.2729  +4.40
Mn       0.1592 0.8568 0.0085  +4.46
Mn       0.0773 0.7091 0.2623  +4.39
Mn       0.6530 0.4029 0.0231  +4.44
Mn       0.5920 0.7271 0.7492  +4.40

Collinear spin orders in r²SCAN+U, polymorph F3-2: the lowest 14 of 32, each against parallel spins in its own supercell (rows of the matrix on the primitive cell)
supercell    spins     above parallel (meV a primitive cell)  gap (eV)
100/010/001  udududud  -200.086                               2.74
100/010/001  udddduuu  -179.143                               2.75
100/010/001  uduuuddd  -171.438                               2.72
100/010/001  ududduud  -170.944                               2.75
100/010/001  udduuddu  -166.464                               2.73
100/010/001  ududuuud  -152.956                               2.77
100/010/001  udududuu  -152.053                               2.75
100/010/001  uuudduud  -139.483                               2.78
100/010/001  uduududd  -137.544                               2.68
100/010/001  uddddduu  -137.369                               2.72
100/010/001  uddudddu  -137.106                               2.73
100/010/001  uddduddu  -134.634                               2.72
100/010/001  uduududu  -122.908                               2.68
100/010/001  uduuuudd  -119.724                               2.69

The order that is called the lowest from here on, polymorph F3-2
udududud in 100/010/001

Heisenberg fit, E = −Σ J s·s′ over pairs of unit spins within 8.0 Å, polymorph F3-2: 32 orders, rms energy 119.702 meV, rms miss of an order that is left out 3.697 meV
pair   distance (Å)  pairs a cell  J (meV)         error (meV)
Mn–Mn  3.32–3.35     4             -16.516         0.187
Mn–Mn  4.67–4.77     2             -3.455          0.308
Mn–Mn  4.78–4.82     3             -3.639          0.252
Mn–Mn  4.89–4.89     1             -5.656          0.537
Mn–Mn  5.02–5.05     2             -4.548          0.290
Mn–Mn  6.61–6.61     1             -0.101          0.425
Mn–Mn  6.73–6.80     3             -0.152          0.265
Mn–Mn  6.84–6.94     5             -0.520          0.211
Mn–Mn  6.95–7.03     4             -0.017          0.183
Mn–Mn  7.12–7.16     3             -0.376          0.203
Mn–Mn  7.29–7.36     2             not determined
Mn–Mn  7.43–7.49     2             not determined
Mn–Mn  7.57–7.64     3             not determined
Mn–Mn  7.70–7.80     4             not determined
Mn–Mn  7.81–7.91     7             -0.206          0.113
Mn–Mn  7.95–7.99     3             not determined

Our DFT code, HSE06, polymorph F3-2, the lowest order, run in supercell 100/010/001
Crystal: 60 atoms, lattice volume = 1418.859 Å³
Magnetization: 0.0000 μB (204.0000 up, 204.0000 down)
Absolute magnetization: 39.0203 μB (∫|ρ↑−ρ↓|, with the PAW one-centre terms)
E sigma→0 (E₀):  -73624.312963 eV

Our DFT code, HSE06, polymorph F3-2, a rival (udddduuu in 100/010/001), run in supercell 100/010/001
Crystal: 60 atoms, lattice volume = 1418.859 Å³
Magnetization: 0.0000 μB (204.0000 up, 204.0000 down)
Absolute magnetization: 39.2349 μB (∫|ρ↑−ρ↓|, with the PAW one-centre terms)
E sigma→0 (E₀):  -73624.257430 eV

That rival above the lowest order, polymorph F3-2. It is the closest among the orders that fit one supercell with the lowest, kept their moments before the hybrid and differ from it in the fitted pairs' alignments. The hybrid's difference is rounded to a hundredth of a meV
functional  meV a primitive cell
r²SCAN+U    20.943
HSE06       55.530

Classical Monte Carlo on the fitted couplings, without anisotropy, polymorph F3-2. Those that aren't determined keep the damped fit's own values. The order parameter m is the root of the spins' share in their strongest wavevector, and the other columns are the largest cell's. χ is from the net moment's mean square with nothing subtracted, so in a cell with a net moment it grows with the cell
T (K)  m, 512 spins  m, 1152 spins  m, 3840 spins  C (k_B a spin)  χ (μB/T a spin)  net moment / saturation  wavevector
7.16   0.830         0.876          0.871          1.01            0.0733           0.006                    0 0 0
9.5    0.713         0.822          0.821          0.93            0.0612           0.006                    0 0 0
11.8   0.770         0.789          0.773          1.14            0.0484           0.006                    0 0 0
15.6   0.653         0.702          0.689          1.17            0.0368           0.006                    0 0 0
20     0.554         0.602          0.576          1.39            0.0314           0.006                    0 0 0
25.6   0.463         0.387          0.238          1.28            0.0188           0.005                    0 0 0
34     0.285         0.206          0.133          0.95            0.0158           0.005                    0.3 0.375 0.333
45.1   0.244         0.172          0.103          0.62            0.0196           0.007                    0.2 0.125 0.167
55.7   0.231         0.162          0.095          0.76            0.0201           0.008                    0.2 0.125 0.167

Peaks in that Monte Carlo, polymorph F3-2
spins  peak of m's variance (K)  maximum of smoothed C (K)  its height (k_B a spin)
512    9.69                      25.6                       1.28
1152   24.16                     23.8                       1.39
3840   23.44                     23.8                       1.28
peak of m's variance for 8 sets of couplings drawn from the fit's errors, each cooled through half as many temperatures, 512 spins (K): 26.0, 20.65, 10.36, 19.67, 25.45, 19.65, 19.67, 28.97
their standard deviation (K): 5.69
m at the lowest temperature (2 K), from the smallest cell to the largest: 0.946, 0.967, 0.964
the largest cell's strongest wavevector at the 38 temperatures below the peak: 0 0 0 at 38
its highest m there: 0.964

The lowest order after its own relaxation in r²SCAN+U+D4, polymorph F3-2
state         atoms  volume (Å³ an atom)  space group  E (eV)        gap (eV)  moments (μB)
lowest order  60     23.513               P1           -73829.81014  2.759     Mn +4.42,-4.36,+4.40,-4.38,+4.42,-4.36,+4.41,-4.37



Our DFT code, the lowest of the runs with spin–orbit coupling, polymorph F3-2. Fully relativistic potentials give this energy a zero of its own.
Magnetization: |M| = 0.0003 μB,  M = (+0.0002, +0.0002, -0.0002) μB
E sigma→0 (E₀):  -73801.710002 eV
--- Hubbard shell moments (per corrected site; Tr N in electrons; μ in μ_B) ---
  shell 0 (Mn): Tr N=5.2357  μ_S=(-2.8340, +3.2122, +1.9584)  μ_L=(-0.0018, +0.0022, +0.0008)  μ=(-2.8358, +3.2144, +1.9592)
  shell 1 (Mn): Tr N=5.2296  μ_S=(+2.8309, -3.2087, -1.9563)  μ_L=(+0.0013, -0.0018, -0.0013)  μ=(+2.8322, -3.2105, -1.9576)
  shell 2 (Mn): Tr N=5.2355  μ_S=(-2.8330, +3.2110, +1.9577)  μ_L=(-0.0019, +0.0022, +0.0008)  μ=(-2.8349, +3.2132, +1.9585)
  shell 3 (Mn): Tr N=5.2402  μ_S=(+2.8262, -3.2033, -1.9530)  μ_L=(+0.0015, -0.0018, -0.0012)  μ=(+2.8277, -3.2051, -1.9542)
  shell 4 (Mn): Tr N=5.2268  μ_S=(-2.8398, +3.2188, +1.9624)  μ_L=(-0.0019, +0.0023, +0.0008)  μ=(-2.8417, +3.2211, +1.9632)
  (the other shells' lines are left out)



Our DFT code, high-frequency dielectric tensor by linear response in HSE06, polymorph F3-2, and the hybrid's share of exact exchange
  3.998   -0.218    0.181
 -0.218    3.767   -0.043
  0.181   -0.043    4.038
3 / trace = 3 / 11.802 = 0.254
Our DFT code warned that the k-mesh looks too coarse for this response.

On the structure relaxed in r2SCAN+EpsX+D4, polymorph F3-2 (60 atoms, P1, 23.038 Å³ an atom). The gaps are between the points of a coarse k-mesh, and so are upper limits
method and order                E (eV)        gap (eV)  net moment (μB)  moments (μB)
r2SCAN+EpsX+D4, lowest order    -73818.23108  4.567     0.0              Mn +4.40,-4.34,+4.38,-4.36,+4.40,-4.33,+4.39,-4.35
r2SCAN+EpsX+D4, parallel spins  -73817.83565  4.305     40.0             Mn +4.43,+4.37,+4.40,+4.38,+4.43,+4.37,+4.41,+4.38
HSE06+D4, lowest order          -73638.82421  3.501     0.0              Mn +4.34,-4.28,+4.32,-4.30,+4.34,-4.27,+4.33,-4.29

The lowest order's own cell after that relaxation, and its moments over 0.3 μB, polymorph F3-2
a =   9.8340  -0.0030   0.0181  (Å; length 9.834)
b =   1.5366  11.4443   0.0263  (Å; length 11.547)
c =   4.1893   2.4844  12.2946  (Å; length 13.224)
element  fractional position   moment (μB)
Mn       0.1661 0.3766 0.5256  +4.40
Mn       0.0732 0.2132 0.7691  -4.34
Mn       0.6646 0.8992 0.5076  +4.38
Mn       0.5978 0.2543 0.2704  -4.36
Mn       0.1607 0.8549 0.0102  +4.40
Mn       0.0772 0.7091 0.2593  -4.33
Mn       0.6575 0.4000 0.0238  +4.39
Mn       0.5919 0.7270 0.7473  -4.35

Starting structure, polymorph F3 (state F3-1), as r²SCAN+rVV10 relaxed it
atoms  volume (Å³ an atom)
60     22.914

Our DFT code, linear response in r²SCAN+U, polymorph F3, in a first state, with U in = Mn 4.0 eV, cell repeated 1×1×1
Crystal: 60 atoms, lattice volume = 1374.866 Å³
Mn (atom 52 and its equivalents): n₀ = 5.2178, χ₀ = -0.0643 eV⁻¹, χ = -0.0531 eV⁻¹, U = 3.277 eV
Mn (atom 53 and its equivalents): n₀ = 5.2151, χ₀ = -0.0671 eV⁻¹, χ = -0.0543 eV⁻¹, U = 3.511 eV
Mn (atom 54 and its equivalents): n₀ = 5.2217, χ₀ = -0.0659 eV⁻¹, χ = -0.0540 eV⁻¹, U = 3.341 eV
Mn (atom 55 and its equivalents): n₀ = 5.2272, χ₀ = -0.0694 eV⁻¹, χ = -0.0557 eV⁻¹, U = 3.534 eV
Mn (atom 56 and its equivalents): n₀ = 5.2181, χ₀ = -0.0645 eV⁻¹, χ = -0.0532 eV⁻¹, U = 3.292 eV
Mn (atom 57 and its equivalents): n₀ = 5.2152, χ₀ = -0.0674 eV⁻¹, χ = -0.0545 eV⁻¹, U = 3.508 eV
Mn (atom 58 and its equivalents): n₀ = 5.2202, χ₀ = -0.0654 eV⁻¹, χ = -0.0538 eV⁻¹, U = 3.310 eV
Mn (atom 59 and its equivalents): n₀ = 5.2152, χ₀ = -0.0671 eV⁻¹, χ = -0.0543 eV⁻¹, U = 3.515 eV

Our DFT code, linear response in r²SCAN+U, polymorph F3, in the lowest state of the search below, with U in = Mn 3.41 eV, cell repeated 1×1×1
Crystal: 60 atoms, lattice volume = 1374.866 Å³
Mn (atom 52 and its equivalents): n₀ = 5.2311, χ₀ = -0.0702 eV⁻¹, χ = -0.0569 eV⁻¹, U = 3.337 eV
Mn (atom 53 and its equivalents): n₀ = 5.2288, χ₀ = -0.0735 eV⁻¹, χ = -0.0583 eV⁻¹, U = 3.562 eV
Mn (atom 54 and its equivalents): n₀ = 5.2352, χ₀ = -0.0719 eV⁻¹, χ = -0.0578 eV⁻¹, U = 3.398 eV
Mn (atom 55 and its equivalents): n₀ = 5.2411, χ₀ = -0.0759 eV⁻¹, χ = -0.0596 eV⁻¹, U = 3.590 eV
Mn (atom 56 and its equivalents): n₀ = 5.2315, χ₀ = -0.0705 eV⁻¹, χ = -0.0570 eV⁻¹, U = 3.352 eV
Mn (atom 57 and its equivalents): n₀ = 5.2289, χ₀ = -0.0739 eV⁻¹, χ = -0.0585 eV⁻¹, U = 3.561 eV
Mn (atom 58 and its equivalents): n₀ = 5.2337, χ₀ = -0.0715 eV⁻¹, χ = -0.0576 eV⁻¹, U = 3.370 eV
Mn (atom 59 and its equivalents): n₀ = 5.2289, χ₀ = -0.0736 eV⁻¹, χ = -0.0583 eV⁻¹, U = 3.565 eV

U by element, polymorph F3. The U used comes from the state before the last search, as the mean over that element's sites, and the last column is how far it moves when recalculated in that search's lowest state
element  U used (eV)  from             change (eV)
Mn       3.41         linear response  0.06

Occupation-matrix control in r²SCAN+U, polymorph F3, Mn with 3 electrons: 12 of 12 starts converged, and the lowest 10 end within 1 meV an ion of each other
above lowest (eV an ion)  gap (eV)  moments (μB)
0.0000                    2.57      Mn |m| 4.34 to 4.41

Our DFT code, U-ramping in r²SCAN+U, polymorph F3 (some columns)
ramp step   1: up U = 0.0000 eV  F+E_penalty+E_count = -73827.91630910 eV  (n_scf = 24, accepted)
ramp step   2: up U = 0.2500 eV  F+E_penalty+E_count = -73827.53261164 eV  (n_scf = 12, accepted)
ramp step   3: up U = 0.5000 eV  F+E_penalty+E_count = -73827.15847285 eV  (n_scf = 12, accepted)
ramp step   4: up U = 1.0000 eV  F+E_penalty+E_count = -73826.43781459 eV  (n_scf = 12, accepted)
ramp step   5: up U = 1.5000 eV  F+E_penalty+E_count = -73825.75231338 eV  (n_scf = 12, accepted)
ramp step   6: up U = 2.2500 eV  F+E_penalty+E_count = -73824.78587682 eV  (n_scf = 13, accepted)
ramp step   7: up U = 3.0000 eV  F+E_penalty+E_count = -73823.88838795 eV  (n_scf = 13, accepted)
ramp step   8: up U = 3.4100 eV  F+E_penalty+E_count = -73823.42492923 eV  (n_scf = 12, accepted)

The routes to the ground state at that U, polymorph F3. Each is named for its start, which the run is free to leave. The fillings tried have the nominal charge's count of electrons, or one within an electron of it. Where none of them beat the state that the search began with, an element's lowest filling is that state's
route                          E (eV)        gap (eV)  moments (μB)
lowest of all                  -73823.69699  2.754     Mn -4.38,+4.31,-4.35,+4.33,-4.38,+4.31,-4.36,+4.31
each element's lowest filling  -73823.42493  2.574     Mn +4.41,+4.34,+4.38,+4.35,+4.40,+4.34,+4.38,+4.34
Our code's search              -73823.69699  2.754     Mn -4.38,+4.31,-4.35,+4.33,-4.38,+4.31,-4.36,+4.31
U-ramping                      -73823.42493  2.573     Mn +4.41,+4.34,+4.38,+4.35,+4.40,+4.34,+4.38,+4.34

Unlike fillings after relaxation of the cell and atoms in r²SCAN+U+D4, polymorph F3. The spin orders are calculated on filling 1
state      atoms  volume (Å³ an atom)  space group  E (eV)        gap (eV)  moments (μB)
filling 1  60     23.544               P1           -73829.84077  2.625     Mn +4.44,+4.40,+4.41,+4.40,+4.44,+4.39,+4.42,+4.39
filling 2  60     22.821               P1           -73820.43632  1.959     Mn +2.76,+4.37,+2.72,+2.73,+2.75,+4.38,+2.74,+4.39

The same in HSE06+D4, polymorph F3
state      E (eV)        gap (eV)  moments (μB)
filling 1  -73638.49444  3.274     Mn +4.40,+4.35,+4.37,+4.35,+4.40,+4.35,+4.38,+4.35
filling 2  -73630.45211  2.186     Mn +2.74,+4.33,+2.71,+2.70,+2.73,+4.33,+2.72,+4.34

The primitive cell to which the supercells and wavevectors below refer, and its spins, polymorph F3
a =   9.6924  -0.0575  -0.0253  (Å; length 9.693)
b =   1.6418  11.6336  -0.0103  (Å; length 11.749)
c =   4.0725   2.5846  12.5056  (Å; length 13.404)
element  fractional position   moment (μB)
Mn       0.1747 0.3815 0.5177  +4.44
Mn       0.0979 0.2225 0.7670  +4.40
Mn       0.6835 0.8962 0.5228  +4.42
Mn       0.5969 0.2386 0.2752  +4.40
Mn       0.1674 0.8722 0.0190  +4.44
Mn       0.0966 0.7221 0.2694  +4.39
Mn       0.6734 0.3853 0.0172  +4.42
Mn       0.5937 0.7297 0.7659  +4.39

Collinear spin orders in r²SCAN+U, polymorph F3: the lowest 14 of 28, each against parallel spins in its own supercell (rows of the matrix on the primitive cell)
supercell    spins             above parallel (meV a primitive cell)  gap (eV)
100/010/001  udududud          -207.827                               2.74
100/010/001  udddduuu          -183.627                               2.75
100/010/001  ududduud          -176.289                               2.75
110/020/001  duuududduddduduu  -174.627                               2.78
100/010/001  udduuddu          -171.158                               2.73
100/010/001  uuududud          -159.562                               2.78
100/010/001  udduduuu          -156.555                               2.70
100/010/001  ududddud          -154.320                               2.73
100/010/001  uddduddu          -148.454                               2.73
110/020/001  dudddduuuduuuudd  -143.300                               2.72
100/010/001  uduududd          -137.818                               2.70
100/010/001  udduudud          -128.023                               2.73
100/010/001  uuuududd          -122.243                               2.67
100/010/001  uuudddud          -119.716                               2.78

The order that is called the lowest from here on, polymorph F3
udududud in 100/010/001

Heisenberg fit, E = −Σ J s·s′ over pairs of unit spins within 8.25 Å, polymorph F3: 28 orders, rms energy 126.610 meV, rms miss of an order that is left out 6.703 meV
pair   distance (Å)  pairs a cell  J (meV)         error (meV)
Mn–Mn  3.31–3.39     4             -16.916         0.317
Mn–Mn  4.71–4.79     5             -4.145          0.271
Mn–Mn  4.87–4.96     3             -5.511          0.400
Mn–Mn  6.82–6.89     3             0.057           0.345
Mn–Mn  6.96–7.02     11            -0.102          0.156
Mn–Mn  7.07–7.11     2             not determined
Mn–Mn  7.18–7.24     4             not determined
Mn–Mn  7.71–7.80     5             not determined
Mn–Mn  7.82–7.92     8             not determined
Mn–Mn  7.92–7.95     4             not determined
Mn–Mn  8.07–8.14     3             not determined
Mn–Mn  8.24–8.24     1             not determined

Our DFT code, HSE06, polymorph F3, the lowest order, run in supercell 100/010/001
Crystal: 60 atoms, lattice volume = 1412.632 Å³
Magnetization: 0.0000 μB (204.0000 up, 204.0000 down)
Absolute magnetization: 38.9960 μB (∫|ρ↑−ρ↓|, with the PAW one-centre terms)
E sigma→0 (E₀):  -73624.569884 eV

Our DFT code, HSE06, polymorph F3, a rival (udddduuu in 100/010/001), run in supercell 100/010/001
Crystal: 60 atoms, lattice volume = 1412.632 Å³
Magnetization: 0.0000 μB (204.0000 up, 204.0000 down)
Absolute magnetization: 39.2212 μB (∫|ρ↑−ρ↓|, with the PAW one-centre terms)
E sigma→0 (E₀):  -73624.509160 eV

That rival above the lowest order, polymorph F3. It is the closest among the orders that fit one supercell with the lowest, kept their moments before the hybrid and differ from it in the fitted pairs' alignments. The hybrid's difference is rounded to a hundredth of a meV
functional  meV a primitive cell
r²SCAN+U    24.200
HSE06       60.720

Classical Monte Carlo on the fitted couplings, without anisotropy, polymorph F3. Those that aren't determined keep the damped fit's own values. The order parameter m is the root of the spins' share in their strongest wavevector, and the other columns are the largest cell's. χ is from the net moment's mean square with nothing subtracted, so in a cell with a net moment it grows with the cell
T (K)  m, 512 spins  m, 1152 spins  m, 3840 spins  C (k_B a spin)  χ (μB/T a spin)  net moment / saturation  wavevector
8.28   0.820         0.881          0.870          1.18            0.016            0.003                    0.5 0.5 0.5
10.2   0.790         0.849          0.841          0.97            0.0128           0.003                    0.5 0.5 0.5
13.6   0.689         0.805          0.768          1.14            0.0152           0.003                    0.5 0.5 0.5
18     0.687         0.664          0.679          1.26            0.0166           0.004                    0.5 0.5 0.5
22.3   0.611         0.616          0.568          1.20            0.0147           0.004                    0.5 0.5 0.5
29.6   0.467         0.358          0.255          1.50            0.0166           0.005                    0.5 0.5 0.5
39.3   0.306         0.214          0.133          1.18            0.0166           0.006                    0.2 0.125 0.167
50     0.248         0.176          0.107          0.83            0.0183           0.007                    0.4 0.375 0.333
64.5   0.230         0.162          0.094          0.73            0.0181           0.008                    0.2 0.125 0.167

Peaks in that Monte Carlo, polymorph F3
spins  peak of m's variance (K)  maximum of smoothed C (K)  its height (k_B a spin)
512    11.79                     34.1                       1.35
1152   27.7                      29.6                       1.37
3840   26.77                     27.6                       1.37
peak of m's variance for 8 sets of couplings drawn from the fit's errors, each cooled through half as many temperatures, 512 spins (K): 17.64, 7.92, 28.44, 29.86, 23.55, 13.43, 21.94, 10.67
their standard deviation (K): 8.12
m at the lowest temperature (2 K), from the smallest cell to the largest: 0.956, 0.973, 0.969
the largest cell's strongest wavevector at the 40 temperatures below the peak: 0.5 0.5 0.5 at 40
its highest m there: 0.969

The lowest order after its own relaxation in r²SCAN+U+D4, polymorph F3
state         atoms  volume (Å³ an atom)  space group  E (eV)        gap (eV)  moments (μB)
lowest order  60     23.412               P1           -73830.07389  2.763     Mn +4.42,-4.36,+4.39,-4.37,+4.41,-4.36,+4.40,-4.36



Our DFT code, the lowest of the runs with spin–orbit coupling, polymorph F3. Fully relativistic potentials give this energy a zero of its own.
Magnetization: |M| = 0.0005 μB,  M = (+0.0003, +0.0003, -0.0003) μB
E sigma→0 (E₀):  -73801.939201 eV
--- Hubbard shell moments (per corrected site; Tr N in electrons; μ in μ_B) ---
  shell 0 (Mn): Tr N=5.2330  μ_S=(-2.6839, +3.3361, +1.9689)  μ_L=(-0.0017, +0.0023, +0.0008)  μ=(-2.6856, +3.3384, +1.9698)
  shell 1 (Mn): Tr N=5.2307  μ_S=(+2.6785, -3.3294, -1.9650)  μ_L=(+0.0013, -0.0020, -0.0013)  μ=(+2.6798, -3.3314, -1.9664)
  shell 2 (Mn): Tr N=5.2379  μ_S=(-2.6778, +3.3286, +1.9645)  μ_L=(-0.0019, +0.0025, +0.0009)  μ=(-2.6797, +3.3311, +1.9654)
  shell 3 (Mn): Tr N=5.2384  μ_S=(+2.6751, -3.3251, -1.9625)  μ_L=(+0.0012, -0.0020, -0.0012)  μ=(+2.6763, -3.3271, -1.9637)
  shell 4 (Mn): Tr N=5.2337  μ_S=(-2.6828, +3.3347, +1.9681)  μ_L=(-0.0017, +0.0024, +0.0008)  μ=(-2.6845, +3.3371, +1.9690)
  (the other shells' lines are left out)



Our DFT code, high-frequency dielectric tensor by linear response in HSE06, polymorph F3, and the hybrid's share of exact exchange
  4.014   -0.251    0.206
 -0.251    3.718   -0.006
  0.206   -0.006    4.056
3 / trace = 3 / 11.788 = 0.254
Our DFT code warned that the k-mesh looks too coarse for this response.

On the structure relaxed in r2SCAN+EpsX+D4, polymorph F3 (60 atoms, P1, 22.915 Å³ an atom). The gaps are between the points of a coarse k-mesh, and so are upper limits
method and order                E (eV)        gap (eV)  net moment (μB)  moments (μB)
r2SCAN+EpsX+D4, lowest order    -73818.56732  4.628     0.0              Mn +4.39,-4.34,+4.36,-4.35,+4.39,-4.33,+4.38,-4.34
r2SCAN+EpsX+D4, parallel spins  -73818.15229  4.394     40.0             Mn +4.42,+4.37,+4.39,+4.38,+4.42,+4.36,+4.40,+4.37
HSE06+D4, lowest order          -73639.17198  3.557     0.0              Mn +4.33,-4.28,+4.30,-4.29,+4.33,-4.27,+4.32,-4.27

The lowest order's own cell after that relaxation, and its moments over 0.3 μB, polymorph F3
a =   9.6577  -0.0213  -0.0028  (Å; length 9.658)
b =   1.6788  11.5385   0.0359  (Å; length 11.660)
c =   4.0965   2.6227  12.3414  (Å; length 13.265)
element  fractional position   moment (μB)
Mn       0.1764 0.3780 0.5191  +4.39
Mn       0.0969 0.2214 0.7640  -4.34
Mn       0.6849 0.8924 0.5232  +4.36
Mn       0.5986 0.2379 0.2722  -4.35
Mn       0.1703 0.8704 0.0204  +4.39
Mn       0.0954 0.7213 0.2650  -4.33
Mn       0.6762 0.3836 0.0181  +4.38
Mn       0.5949 0.7298 0.7621  -4.34
